# Phonons of PdO in DFT: Th4Sc2Pd2O13

Calculated with VASP (r²SCAN+rVV10) and phonopy.

## The displacements

| Run | Atom | Displacement (Å) | Energy above the undisplaced cell (meV) | Restoring force over displacement (eV/Å²) | Electronic steps |
| --- | --- | --- | --- | --- | --- |
| 1 | Pd 1 | 0.0120 0.0120 0.0106 | 4.17 | 20.492 | 13 |
| 2 | O 33 | 0.0120 0.0120 0.0106 | 3.35 | 16.240 | 13 |
| 3 | Pd 1 | −0.0120 −0.0120 −0.0106 | 4.21 | 20.566 | 13 |
| 4 | O 33 | −0.0120 −0.0120 −0.0106 | 3.29 | 16.115 | 13 |

## The run that the report quotes

```
DAV:   7    -0.898420736915E+03    0.81811E-03   -0.80806E-03 34432   0.735E-01    0.293E-01
DAV:   8    -0.898420866623E+03   -0.12971E-03   -0.22449E-03 35352   0.349E-01    0.159E-01
DAV:   9    -0.898420868928E+03   -0.23049E-05   -0.69151E-04 34112   0.214E-01    0.603E-02
DAV:  10    -0.898420853119E+03    0.15809E-04   -0.19464E-04 37840   0.107E-01    0.315E-02
DAV:  11    -0.898420865296E+03   -0.12177E-04   -0.65063E-05 34896   0.502E-02    0.266E-02
DAV:  12    -0.898420873389E+03   -0.80934E-05   -0.11120E-05 20704   0.278E-02    0.177E-02
DAV:  13    -0.898420874358E+03   -0.96818E-06   -0.25692E-06 14056   0.975E-03
   1 F= -.89842087E+03 E0= -.89839246E+03  d E =-.568313E-01
```

```
  FREE ENERGIE OF THE ION-ELECTRON SYSTEM (eV)
  ---------------------------------------------------
  free  energy   TOTEN  =      -898.42087436 eV

  energy  without entropy=     -898.36404301  energy(sigma->0) =     -898.39245868
 POSITION                                       TOTAL-FORCE (eV/Angst)
 -----------------------------------------------------------------------------------
      6.08120      6.08120     -1.33777        -0.042736     -0.027129     -0.016812
      9.12181      6.08120     -1.33777        -0.103609     -0.027668     -0.088791
     12.16241      6.08120     -1.33777         0.001660     -0.000095     -0.001495
      9.12181      0.00000     -6.68884         0.003550     -0.000119     -0.001310
     12.16241      3.04060     -6.68884         0.000967     -0.002421      0.000803
      9.12181      9.12181     -1.33777        -0.001464     -0.003035      0.001982
     12.16241      9.12181     -1.33777         0.000756      0.000330      0.001588
      9.12181      3.04060     -6.68884        -0.003087     -0.002514      0.001992
      6.08120      0.00000     -1.33777        -0.000106     -0.000046     -0.001022
      9.12181      0.00000     -1.33777         0.000002     -0.000036      0.000301
      6.08120      6.08120      4.01330        -0.001044     -0.000428     -0.002076
      3.04060      0.00000     -1.33777        -0.000383     -0.000395      0.000203
      6.08120      3.04060     -1.33777        -0.000756     -0.001972      0.000998
      9.12181      3.04060     -1.33777         0.000022     -0.001247      0.002258
     12.16241      3.04060     -1.33777        -0.002356     -0.002238      0.001568
      3.04060      3.04060     -1.33777         0.000161      0.000583      0.001892
      6.08120      6.08120     -4.01330        -0.114225     -0.025107     -0.096724
      9.12181      6.08120     -4.01330        -0.040702     -0.025673     -0.017643
     12.16241      6.08120     -4.01330         0.004197      0.001042     -0.000015
     15.20301      6.08120     -4.01330         0.002310      0.000988     -0.000057
      6.08120     -3.04060     -4.01330         0.000569     -0.000559      0.000770
      3.04060      3.04060      1.33777         0.000219     -0.001371     -0.000438
      6.08120      3.04060      1.33777         0.000815      0.001096      0.000637
      9.12181      3.04060      1.33777        -0.001767     -0.001723      0.000234
      6.08120      0.00000     -4.01330         0.000441      0.000108      0.001353
      9.12181      0.00000     -4.01330         0.000788      0.000126      0.000002
      6.08120      6.08120      1.33777         0.000303     -0.000228      0.001389
      9.12181      6.08120      1.33777        -0.000340     -0.000211     -0.000747
      6.08120      3.04060     -4.01330        -0.001199     -0.002604      0.001246
      9.12181      3.04060     -4.01330         0.001758     -0.001748     -0.000085
     12.16241      3.04060     -4.01330        -0.002250     -0.001805      0.001322
      9.12181      9.12181      1.33777         0.001404      0.001073      0.000998
      7.58950      6.06920     -2.68610         0.356443      0.106279      0.252740
     10.64211      6.08120     -2.67553        -0.042433     -0.000258      0.008215
     13.68271      6.08120     -2.67553        -0.001448      0.000743     -0.000932
     10.64211      0.00000     -8.02660        -0.042496      0.000111      0.007680
      7.60150     -3.04060     -2.67553         0.001637     -0.004149      0.000093
      4.56090      3.04060      2.67553        -0.002984     -0.001292     -0.000399
      7.60150      3.04060      2.67553         0.000936     -0.001350     -0.000778
      4.56090     -3.04060     -2.67553        -0.000822      0.000568     -0.000344
      7.60150      0.00000     -2.67553         0.002454      0.000808      0.000191
     10.64211      0.00000     -2.67553        -0.002922      0.001084     -0.000495
      7.60150      6.08120      2.67553         0.002728      0.000151     -0.001307
      4.56090      0.00000     -2.67553        -0.002681      0.000826     -0.000361
      7.60150      3.04060     -2.67553         0.001704     -0.004864      0.000239
     10.64211      3.04060     -2.67553        -0.001070      0.000412     -0.000418
     13.68271      3.04060     -2.67553         0.000823     -0.001356     -0.000840
      4.56090      3.04060     -2.67553        -0.002701     -0.001408     -0.000092
      6.08120     -4.56090     -5.35107         0.006534      0.010032     -0.008269
      3.04060      1.52030      0.00000         0.000529     -0.001649     -0.001735
      6.08120      1.52030     -0.00000         0.000781     -0.002209      0.000905
      9.12181      1.52030      0.00000        -0.000463     -0.000085     -0.000618
      6.08120     -1.52030     -5.35107        -0.000436      0.003042     -0.000245
      9.12181     -1.52030     -5.35107         0.000753      0.000935      0.001196
      6.08120      4.56090      0.00000         0.000127      0.001824     -0.002048
      9.12181      4.56090     -0.00000         0.006643      0.013380     -0.008394
      6.08120      1.52030     -5.35107         0.000171     -0.002792     -0.000921
      9.12181      1.52030     -5.35107         0.000353     -0.000667      0.000591
     12.16241      1.52030     -5.35107         0.010028      0.005285     -0.006081
      9.12181      7.60150     -0.00000        -0.003307     -0.006656     -0.012516
      6.08120      4.56090     -5.35107        -0.003469     -0.003035     -0.012454
      9.12181      4.56090     -5.35107         0.010586      0.008348     -0.005891
     12.16241      4.56090     -5.35107         0.000173      0.002526      0.000264
     15.20301      4.56090     -5.35107        -0.000068      0.000445     -0.001296
 -----------------------------------------------------------------------------------
    total drift:                               -0.001066     -0.001108     -0.001301
```

## Frequencies at the wave vectors that the supercell holds, in THz

(0.000, 0.500, 0.000): 1.98 4.31 4.45 4.75 5.57 8.55 13.93 15.08 15.96 16.55 17.66 18.82

(0.000, −0.250, −0.500): 2.81 3.30 3.86 4.14 6.10 6.90 14.27 15.55 15.79 16.82 17.82 19.01

(−0.250, −0.250, 0.000): 3.11 3.34 4.33 5.40 6.74 7.16 14.68 14.69 16.43 16.88 17.19 18.85

(0.500, 0.500, 0.000): 3.80 5.52 6.36 6.36 7.65 9.31 14.62 14.84 14.84 16.32 16.32 19.48

(0.250, 0.500, −0.500): 3.99 4.55 5.23 6.04 6.30 8.61 13.73 15.21 15.58 16.92 17.56 18.25
